# A search for the full decomposition for S15: Y2Ti3Pb3H30

Its self-consistent runs, the preliminary ones and those for corrections included. Energies and band edges depend on the cutoff and k-points, and different programs and functionals share no zero
| Program | Functional | Cutoff (eV) | Cell | Å³/atom | k-points | Energy (eV) | Pressure (GPa) | Largest force (eV/Å) |
| --- | --- | --- | --- | --- | --- | --- | --- | --- |
| VASP | r2scan+rvv10 (spin) | 500 | H2 | 11.780 | 30 | −6.81535 |  | 0.0908 |
| VASP | r2scan+rvv10 | 600 | H2 | 12.342 | 18 | −6.82594 | −0.005 | 0.0026 |
| VASP | r2scan+rvv10 | 600 | H2 | 92.853 | 18 | −6.81724 | 0.263 | 0.1970 |
| VASP | r2scan+rvv10 | 600 | H2 | 10.020 | 6 | −6.82759 | 0.105 | 0.0569 |
| VASP | r2scan+rvv10 | 600 | H2 | 15.795 | 22 | −6.82385 | 0.030 | 0.0083 |
| VASP | r2scan+rvv10 | 600 | H2 | 11.696 | 18 | −6.82570 | −0.004 | 0.0037 |
| VASP | r2scan+rvv10 (spin) | 500 | Ti1H2 | 7.190 | 30 | −23.39856 |  | 0.0000 |
| VASP | r2scan+rvv10 | 600 | Ti1H2 | 7.049 | 40 | −23.42828 | −0.040 | 0.0000 |
| VASP | r2scan+rvv10 (spin) | 500 | Ti1H2 | 7.049 | 102 | −23.41273 |  | 0.0000 |
| VASP | r2scan+rvv10 | 500 | Ti1H2 | 7.049 | 102 | −23.41273 |  | 0.0000 |
| VASP | r2scan+rvv10 | 600 | Ti1H2 | 7.049 | 405 | −23.43035 | 0.011 | 0.0000 |
| VASP | r2scan+rvv10 (spin) | 500 | Y6H18 | 9.594 | 6 | −199.47806 |  | 0.0717 |
| VASP | r2scan+rvv10 | 600 | Y6H18 | 9.476 | 12 | −199.57973 | 0.034 | 0.0033 |
| VASP | r2scan+rvv10 | 600 | Y6H18 | 9.476 | 32 | −199.58255 | −0.078 | 0.0027 |
| VASP | r2scan+rvv10 (spin) | 500 | H4 | 16.113 | 15 | −13.61795 |  | 0.0800 |
| VASP | r2scan+rvv10 | 600 | H4 | 82.450 | 12 | −13.63370 | 0.179 | 0.0944 |
| VASP | r2scan+rvv10 (spin) | 500 | H4 | 13.946 | 24 | −13.63070 |  | 0.0919 |
| VASP | r2scan+rvv10 | 600 | H4 | 11.521 | 16 | −13.65657 | 0.006 | 0.0059 |
| VASP | r2scan+rvv10 | 600 | H4 | 12.553 | 18 | −13.65714 | 0.002 | 0.0015 |
| VASP | r2scan+rvv10 | 600 | H4 | 12.553 | 80 | −13.65718 | −0.217 | 0.0014 |
| VASP | r2scan+rvv10 (spin) | 500 | Ti4Pb1 | 18.253 | 11 | −115.68106 |  | 0.3815 |
| VASP | r2scan+rvv10 (spin) | 600 | Ti4Pb1 | 18.179 | 18 | −115.76865 | 0.043 | 0.0069 |
| VASP | r2scan+rvv10 | 500 | Ti4Pb1 | 18.179 | 50 | −115.64085 |  | 0.1052 |
| VASP | r2scan+rvv10 (spin) | 500 | Ti4Pb1 | 18.179 | 50 | −115.69288 |  | 0.0108 |
| VASP | r2scan+rvv10 (spin) | 500 | Ti4Pb1 | 18.179 | 50 | −115.67088 |  | 0.0184 |
| VASP | r2scan+rvv10 (spin) | 500 | Ti4Pb1 | 18.179 | 94 | −115.76519 |  | 0.0775 |
| VASP | r2scan+rvv10 (spin) | 500 | Ti8Pb2 | 18.179 | 30 | −231.28182 |  | 0.1055 |
| VASP | r2scan+rvv10 (spin) | 500 | Ti8Pb2 | 18.179 | 30 | −231.28185 |  | 0.1042 |
| VASP | r2scan+rvv10 (spin) | 600 | Ti4Pb1 | 18.276 | 32 | −115.84291 | 0.026 | 0.0089 |
| VASP | r2scan+rvv10 (spin) | 600 | Ti4Pb1 | 18.276 | 143 | −115.84279 | 0.020 | 0.0177 |
| VASP | r2scan+rvv10 (spin) | 500 | Y20Pb16 | 29.574 | 5 | −1318.29338 |  | 0.1993 |
| VASP | r2scan+rvv10 | 600 | Y20Pb16 | 29.285 | 5 | −1318.57063 | 0.003 | 0.0187 |
| VASP | r2scan+rvv10 (spin) | 500 | Y20Pb16 | 29.285 | 12 | −1318.36316 |  | 0.0643 |
| VASP | r2scan+rvv10 | 500 | Y20Pb16 | 29.285 | 12 | −1318.36318 |  | 0.0606 |
| VASP | r2scan+rvv10 | 600 | Y20Pb16 | 29.285 | 16 | −1318.42703 | −0.015 | 0.0400 |
| VASP | r2scan+rvv10 (spin) | 500 | Pb4Ti6Y1 | 20.700 | 5 | −334.96615 |  | 0.1083 |
| VASP | r2scan+rvv10 (spin) | 600 | Pb4Ti6Y1 | 20.891 | 8 | −335.09209 | −0.030 | 0.0050 |
| VASP | r2scan+rvv10 | 500 | Pb4Ti6Y1 | 20.891 | 16 | −334.52425 |  | 0.1924 |
| VASP | r2scan+rvv10 (spin) | 500 | Pb4Ti6Y1 | 20.891 | 16 | −334.98813 |  | 0.0227 |
| VASP | r2scan+rvv10 (spin) | 500 | Pb4Ti6Y1 | 20.891 | 16 | −334.83796 |  | 0.1648 |
| VASP | r2scan+rvv10 (spin) | 500 | Pb4Ti6Y1 | 20.891 | 34 | −334.98814 |  | 0.0236 |
| VASP | r2scan+rvv10 (spin) | 500 | Pb4Ti6Y1 | 20.891 | 34 | −334.83796 |  | 0.1659 |
| VASP | r2scan+rvv10 (spin) | 500 | Pb4Ti6Y1 | 20.891 | 34 | −334.98814 |  | 0.0241 |
| VASP | r2scan+rvv10 (spin) | 500 | Pb8Ti12Y2 | 20.891 | 21 | −669.87776 |  | 0.0823 |
| VASP | r2scan+rvv10 (spin) | 500 | Pb4Ti6Y1 | 20.891 | 20 | −334.97129 |  | 0.0172 |
| VASP | r2scan+rvv10 (spin) | 500 | Pb8Ti12Y2 | 20.891 | 10 | −669.71551 |  | 0.0996 |
| VASP | r2scan+rvv10 (spin) | 600 | Pb4Ti6Y1 | 20.891 | 28 | −335.06976 | 0.021 | 0.0092 |
| VASP | r2scan+rvv10 (spin) | 500 | Pb4Ti8 | 19.046 | 10 | −343.23898 |  | 0.1459 |
| VASP | r2scan+rvv10 (spin) | 600 | Pb4Ti8 | 19.071 | 12 | −343.42585 | 0.024 | 0.0256 |
| VASP | r2scan+rvv10 | 500 | Pb4Ti8 | 19.071 | 28 | −343.03806 |  | 0.2456 |
| VASP | r2scan+rvv10 (spin) | 500 | Pb4Ti8 | 19.071 | 28 | −343.29016 |  | 0.0366 |
| VASP | r2scan+rvv10 (spin) | 500 | Pb4Ti8 | 19.071 | 28 | −343.20220 |  | 0.4661 |
| VASP | r2scan+rvv10 (spin) | 500 | Pb4Ti8 | 19.071 | 28 | −343.29025 |  | 0.0351 |
| VASP | r2scan+rvv10 (spin) | 500 | Pb4Ti8 | 19.071 | 28 | −343.20220 |  | 0.4656 |
| VASP | r2scan+rvv10 (spin) | 500 | Pb4Ti8 | 19.071 | 28 | −343.16217 |  | 0.0821 |
| VASP | r2scan+rvv10 (spin) | 500 | Pb4Ti8 | 19.071 | 28 | −343.16255 |  | 0.2799 |
| VASP | r2scan+rvv10 (spin) | 500 | Pb8Ti16 | 19.071 | 24 | −686.27401 |  | 0.2579 |
| VASP | r2scan+rvv10 (spin) | 500 | Pb4Ti8 | 19.071 | 33 | −343.29162 |  | 0.0273 |
| VASP | r2scan+rvv10 (spin) | 500 | Pb4Ti8 | 19.071 | 28 | −343.19413 |  | 0.3963 |
| VASP | r2scan+rvv10 (spin) | 600 | Pb4Ti8 | 19.115 | 12 | −343.43694 | 0.030 | 0.0201 |
| VASP | r2scan+rvv10 (spin) | 600 | Pb4Ti8 | 19.115 | 48 | −343.44041 | 0.005 | 0.0292 |
| VASP | r2scan+rvv10 (spin) | 600 | Pb4Ti8 | 19.071 | 48 | −343.43154 | 0.017 | 0.0275 |
| VASP | r2scan+rvv10 (spin) | 500 | Ti6Pb2 | 18.717 | 9 | −201.36615 |  | 0.1545 |
| VASP | r2scan+rvv10 (spin) | 600 | Ti6Pb2 | 18.250 | 12 | −201.53790 | −0.072 | 0.0065 |
| VASP | r2scan+rvv10 (spin) | 600 | Ti6Pb2 | 18.248 | 12 | −201.53776 | −0.059 | 0.0070 |
| VASP | r2scan+rvv10 (spin) | 500 | Ti6Pb2 | 18.250 | 24 | −201.43986 |  | 0.0148 |
| VASP | r2scan+rvv10 | 500 | Ti6Pb2 | 18.250 | 24 | −201.43985 |  | 0.0132 |
| VASP | r2scan+rvv10 | 600 | Ti6Pb2 | 18.250 | 40 | −201.53470 | −0.036 | 0.0219 |
